# Searches of neighbouring compositions: Cs7K6Rb7Tl7N9

DFT here is VASP in r²SCAN+rVV10. “The potential” is a learned interatomic potential.

Rb, as DFT relaxed it:
I4/mmm; a 5.027, b 5.027, c 7.313, α 90.0, β 90.0, γ 90.0
Rb 2a 0.000 0.000 0.000
Rb has 12 neighbours at 5.03–5.10 Å.

The relaxation of Rb on the coarser k-mesh, printed by the script:
step  energy/eV  volume/Å³  force/(eV/Å)  pressure/GPa  cycles
   1  -15.86997     95.681             0        -0.087      11
   2  -15.87074      93.78             0        -0.035      13
   3  -15.87088     92.407             0         0.006      10

VASP's OSZICAR for Rb, on the final 8×8×9 k-mesh:
       N       E                     dE             d eps       ncg     rms          rms(c)
DAV:   1    -0.158651905438E+02   -0.15865E+02   -0.22477E-01  7060   0.202E+00    0.232E+00
DAV:   2    -0.158663199349E+02   -0.11294E-02   -0.25939E-02 10628   0.635E-01    0.131E+00
DAV:   3    -0.158667714284E+02   -0.45149E-03   -0.90884E-03 10084   0.387E-01    0.419E+00
DAV:   4    -0.158665145136E+02    0.25691E-03   -0.55394E-03 10900   0.289E-01    0.119E+00
DAV:   5    -0.158668637188E+02   -0.34921E-03   -0.18498E-03  7132   0.210E-01    0.114E+00
DAV:   6    -0.158668857809E+02   -0.22062E-04   -0.41188E-04 10340   0.565E-02    0.586E-02
DAV:   7    -0.158668953632E+02   -0.95822E-05   -0.11121E-05  7348   0.151E-02    0.732E-02
DAV:   8    -0.158668951961E+02    0.16703E-06   -0.18993E-06  7700   0.669E-03
   1 F= -.15866895E+02 E0= -.15864890E+02  d E =-.401104E-02

K, as DFT relaxed it:
Fm-3m; a 6.697, b 6.697, c 6.697, α 90.0, β 90.0, γ 90.0
K 4a 0.000 0.000 0.000
K has 12 neighbours at 4.74 Å.

The relaxation of K on the coarser k-mesh, printed by the script:
step  energy/eV  volume/Å³  force/(eV/Å)  pressure/GPa  cycles
   1    -8.1457     78.046             0        -0.129       7
   2   -8.14662     76.495             0        -0.063      11
   3   -8.14689     75.098             0         0.006       9

VASP's OSZICAR for K, on the final 9×9×9 k-mesh:
       N       E                     dE             d eps       ncg     rms          rms(c)
DAV:   1    -0.815438447130E+01   -0.81544E+01   -0.25548E-01  2752   0.148E+00    0.125E+00
DAV:   2    -0.815476503387E+01   -0.38056E-03   -0.30357E-03  2928   0.263E-01    0.862E-01
DAV:   3    -0.815590840406E+01   -0.11434E-02   -0.31063E-03  2832   0.216E-01    0.848E-02
DAV:   4    -0.815576478245E+01    0.14362E-03   -0.50115E-04  2816   0.929E-02    0.208E-02
DAV:   5    -0.815576861146E+01   -0.38290E-05   -0.12721E-05  3504   0.165E-02    0.477E-03
DAV:   6    -0.815576985316E+01   -0.12417E-05   -0.18042E-06  2656   0.428E-03    0.857E-03
DAV:   7    -0.815576973556E+01    0.11760E-06   -0.21176E-08  2784   0.590E-04
   1 F= -.81557697E+01 E0= -.81531447E+01  d E =-.525016E-02

KTl, as DFT relaxed it:
Cmce; a 15.489, b 15.182, c 7.922, α 90.0, β 90.0, γ 90.0
K 8e 0.250 0.722 0.750
K 8d 0.680 0.500 0.000
K 8f 0.000 0.200 0.075
Tl 8f 0.000 0.538 0.777
Tl 16g 0.886 0.607 0.065
K has 14 or 15 neighbours at 3.59–4.79 Å; Tl has 9 or 10 neighbours at 3.07–4.14 Å.

The relaxation of KTl on the coarser k-mesh, printed by the script:
step   energy/eV  volume/Å³  force/(eV/Å)  pressure/GPa  cycles
   1  -732.21166    955.923        0.2417        -0.296       9
   2  -732.27296    936.929         0.251        -0.079      10
   3  -732.53755    922.724        0.1757         0.013      11
   4  -732.69428    914.951        0.0868         0.013      10
   5  -732.76881    909.447        0.0414         0.027      11
   6  -732.80642    906.624        0.0459         0.013      11
   7  -732.81487    906.245        0.0204          0.01      11
   8  -732.81533    907.837        0.0157         -0.01      13
   9  -732.75991    907.837        0.1994         0.008       9
  10  -732.77525    926.108        0.1959        -0.303      21
  11  -732.96303    924.247        0.1766        -0.188      11
  12  -733.11687    925.124        0.1033        -0.152      12
  13  -733.20451    925.128        0.0652        -0.098      12
  14  -733.25262    925.901        0.0492        -0.049      12
  15  -733.26285    927.955        0.0211        -0.013      10
  16  -733.26648    931.416        0.0169        -0.066      11

VASP's OSZICAR for KTl, on the final 3×2×2 k-mesh:
       N       E                     dE             d eps       ncg     rms          rms(c)
DAV:   1    -0.733259123244E+03   -0.73326E+03   -0.55758E+00  2568   0.160E+01    0.593E+00
DAV:   2    -0.733232642876E+03    0.26480E-01   -0.80774E-01  3304   0.575E+00    0.283E+00
DAV:   3    -0.733241656081E+03   -0.90132E-02   -0.85892E-02  3232   0.197E+00    0.104E+00
DAV:   4    -0.733244820473E+03   -0.31644E-02   -0.73776E-03  3432   0.545E-01    0.318E-01
DAV:   5    -0.733244977098E+03   -0.15662E-03   -0.90090E-04  3104   0.210E-01    0.117E-01
DAV:   6    -0.733245016530E+03   -0.39432E-04   -0.16242E-04  2992   0.800E-02    0.216E-02
DAV:   7    -0.733245035871E+03   -0.19341E-04   -0.73763E-06  1592   0.236E-02    0.946E-03
DAV:   8    -0.733245041187E+03   -0.53167E-05   -0.70298E-06  1568   0.191E-02
   1 F= -.73324504E+03 E0= -.73324504E+03  d E =-.908724E-17

The lowest states of the two searches for Cs4K3Rb4Tl4N5, in the potential:
group  atoms  Å³/atom  meV/atom
P1        60    49.36       0.0
P1        60    49.39       0.0
P1        40    44.65       0.9
P1        40    44.88       1.6
P1        40    44.50       1.8
P1        60    50.11       1.9
Cm        60    49.84       2.2
P1        60    49.64       2.4
P1        60    49.88       2.6
P1        40    44.49       2.8
P1        40    44.67       3.1
P1        40    43.41       3.2

The lowest of them:
P1; a 5.053, b 14.623, c 40.623, α 99.4, β 90.2, γ 90.3
Cs 0.389 0.647 0.675
Cs 0.047 0.619 0.883
Cs 0.541 0.194 0.774
Cs 0.055 0.126 0.862
Cs 0.528 0.934 0.664
Cs 0.559 0.084 0.426
Cs 0.583 0.789 0.550
Cs 0.068 0.353 0.449
Cs 0.060 0.334 0.304
Cs 0.047 0.264 0.093
Cs 0.555 0.251 0.196
Cs 0.553 0.729 0.148
K 0.547 0.985 0.034
K 0.052 0.905 0.759
K 0.550 0.694 0.803
K 0.552 0.303 0.657
K 0.062 0.827 0.356
K 0.060 0.864 0.471
K 0.557 0.623 0.292
K 0.050 0.178 0.977
K 0.053 0.844 0.242
Rb 0.048 0.713 0.046
Rb 0.034 0.457 0.752
Rb 0.546 0.388 0.909
Rb 0.556 0.913 0.914
Rb 0.569 0.619 0.418
Rb 0.083 0.544 0.573
Rb 0.048 0.063 0.586
Rb 0.565 0.290 0.539
Rb 0.548 0.467 0.034
Rb 0.053 0.514 0.198
Rb 0.557 0.072 0.298
Rb 0.051 0.985 0.138
Tl 0.540 0.457 0.823
Tl 0.040 0.363 0.832
Tl 0.053 0.857 0.844
Tl 0.553 0.943 0.821
Tl 0.076 0.622 0.489
Tl 0.576 0.530 0.503
Tl 0.058 0.116 0.498
Tl 0.556 0.027 0.515
Tl 0.550 0.455 0.128
Tl 0.050 0.539 0.107
Tl 0.553 0.987 0.207
Tl 0.055 0.090 0.230
N 0.049 0.535 0.999
N 0.048 0.495 0.940
N 0.549 0.623 0.952
N 0.113 0.807 0.610
N 0.048 0.515 0.970
N 0.011 0.880 0.610
N 0.880 0.773 0.681
N 0.220 0.736 0.611
N 0.562 0.272 0.370
N 0.037 0.831 0.690
N 0.060 0.159 0.354
N 0.564 0.281 0.400
N 0.561 0.262 0.341
N 0.550 0.635 0.979
N 0.061 0.169 0.381
Cs has 0 to 7 N at 3.07–3.88 Å; K has 0 or 1 N at 2.83 Å; Rb has 0 to 3 N at 2.97–3.59 Å; N–N contacts of 1.10–1.18 Å.

The lowest states of the two searches for Cs3K3Rb3Tl3N4, in the potential:
group  atoms  Å³/atom  meV/atom
P1        32    60.55       0.0
P1        32    60.45       0.0
P1        64    60.86       0.0
P1        32    60.81       0.2
P1        32    60.43       0.2
P1        64    60.85       0.3
P1        64    46.49       2.5
P1        64    45.66       5.2
P1        64    45.69       5.2
P1        64    45.88       5.2
P1        64    45.88       5.5
P1        64    46.20       5.7

The lowest of them:
P1; a 8.691, b 8.713, c 29.781, α 96.8, β 90.0, γ 119.8
Cs 0.537 0.919 0.952
Cs 0.030 0.239 0.534
Cs 0.291 0.810 0.355
Cs 0.942 0.729 0.236
Cs 0.287 0.420 0.235
Cs 0.615 0.065 0.222
K 0.869 0.585 0.951
K 0.991 0.629 0.469
K 0.567 0.779 0.469
K 0.434 0.202 0.465
K 0.837 0.189 0.822
K 0.506 0.511 0.821
Rb 0.225 0.990 0.087
Rb 0.622 0.472 0.356
Rb 0.917 0.339 0.086
Rb 0.204 0.253 0.950
Rb 0.574 0.647 0.086
Rb 0.161 0.842 0.817
Tl 0.940 0.337 0.321
Tl 0.735 0.902 0.323
Tl 0.141 0.136 0.331
Tl 0.973 0.955 0.415
Tl 0.195 0.393 0.416
Tl 0.788 0.173 0.408
N 0.371 0.455 0.671
N 0.862 0.382 0.633
N 0.425 0.967 0.646
N 0.771 0.412 0.653
N 0.282 0.406 0.640
N 0.331 0.015 0.646
N 0.892 0.982 0.631
N 0.840 0.867 0.649
Cs has 0 or 3 N at 3.56–3.69 Å; N–N contacts of 1.10 Å.

The lowest states of the two searches for Cs4K4Rb5Tl5N6, in the potential:
group  atoms  Å³/atom  meV/atom
P1        48    53.90       0.0
P1        48    54.10       0.3
P1        48    54.30       0.4
P1        48    54.38       0.5
P1        48    54.78       0.6
P1        48    54.49       0.6
P1        48    45.09       8.0
P1        48    45.30       8.6
P1        48    45.08       9.4
P1        48    45.02       9.6
P1        48    45.06      10.0
P1        48    45.12      10.1

The lowest of them:
P1; a 7.019, b 7.035, c 52.471, α 88.1, β 87.6, γ 89.3
Cs 0.272 0.292 0.353
Cs 0.142 0.198 0.038
Cs 0.640 0.869 0.042
Cs 0.915 0.997 0.684
Cs 0.661 0.419 0.997
Cs 0.109 0.612 0.084
Cs 0.414 0.499 0.684
Cs 0.934 0.508 0.612
K 0.487 0.041 0.484
K 0.964 0.537 0.486
K 0.830 0.457 0.883
K 0.437 0.008 0.612
K 0.789 0.788 0.368
K 0.477 0.560 0.431
K 0.021 0.060 0.433
K 0.105 0.405 0.155
Rb 0.642 0.876 0.173
Rb 0.871 0.971 0.823
Rb 0.888 0.487 0.757
Rb 0.961 0.023 0.546
Rb 0.269 0.450 0.943
Rb 0.851 0.938 0.947
Rb 0.362 0.961 0.891
Rb 0.362 0.472 0.823
Rb 0.390 0.987 0.757
Rb 0.455 0.524 0.546
Tl 0.137 0.711 0.005
Tl 0.155 0.906 0.147
Tl 0.608 0.346 0.141
Tl 0.367 0.104 0.104
Tl 0.761 0.293 0.382
Tl 0.639 0.361 0.075
Tl 0.863 0.080 0.109
Tl 0.589 0.716 0.111
Tl 0.354 0.956 0.971
Tl 0.522 0.061 0.415
N 0.646 0.235 0.219
N 0.142 0.265 0.212
N 0.003 0.351 0.292
N 0.666 0.383 0.224
N 0.171 0.187 0.230
N 0.881 0.339 0.279
N 0.822 0.823 0.234
N 0.367 0.756 0.225
N 0.461 0.027 0.275
N 0.866 0.832 0.253
N 0.282 0.662 0.238
N 0.407 0.097 0.292
Cs has 0 or 2 N at 3.61–3.83 Å; K has 0 or 1 N at 3.15 Å; Rb has 0 or 3 N at 3.35–3.53 Å; N–N contacts of 1.10 Å.

The lowest states of the two searches for Cs5K4Rb4Tl5N6, in the potential:
group  atoms  Å³/atom  meV/atom
P1        48    47.55       0.0
P1        48    47.44       0.1
P1        48    47.35       0.1
P1        48    47.60       0.2
P1        48    47.49       0.3
P1        48    47.68       0.3
P1        48    41.92       3.0
P1        48    41.53       3.4
P1        48    41.51       3.6
P1        48    43.95       3.8
P1        48    41.52       3.8
P1        48    43.15       4.1

The lowest of them:
P1; a 11.351, b 13.683, c 16.190, α 65.9, β 85.0, γ 84.7
Cs 0.895 0.780 0.123
Cs 0.052 0.677 0.436
Cs 0.090 0.277 0.782
Cs 0.368 0.551 0.614
Cs 0.186 0.529 0.877
Cs 0.288 0.176 0.083
Cs 0.684 0.535 0.402
Cs 0.552 0.888 0.495
Cs 0.370 0.180 0.624
Cs 0.874 0.118 0.606
K 0.865 0.177 0.034
K 0.266 0.504 0.330
K 0.809 0.804 0.860
K 0.706 0.323 0.734
K 0.283 0.861 0.124
K 0.977 0.439 0.136
K 0.122 0.922 0.882
K 0.953 0.020 0.315
Rb 0.829 0.626 0.697
Rb 0.148 0.849 0.588
Rb 0.446 0.801 0.849
Rb 0.615 0.281 0.265
Rb 0.236 0.189 0.343
Rb 0.589 0.956 0.205
Rb 0.532 0.633 0.140
Rb 0.566 0.424 0.953
Tl 0.413 0.290 0.829
Tl 0.271 0.919 0.339
Tl 0.378 0.050 0.897
Tl 0.598 0.905 0.995
Tl 0.402 0.727 0.351
Tl 0.595 0.143 0.956
Tl 0.320 0.434 0.130
Tl 0.612 0.067 0.782
Tl 0.829 0.051 0.886
Tl 0.211 0.646 0.059
N 0.991 0.537 0.332
N 0.744 0.474 0.220
N 0.940 0.366 0.595
N 0.993 0.491 0.288
N 0.091 0.532 0.698
N 0.936 0.443 0.533
N 0.117 0.332 0.442
N 0.092 0.616 0.637
N 0.197 0.387 0.588
N 0.106 0.258 0.506
N 0.787 0.556 0.198
N 0.191 0.458 0.519
Cs has 0 to 5 N at 3.07–3.94 Å; K has 0 to 4 N at 2.86–3.88 Å; Rb has 0 to 2 N at 2.93–3.33 Å; N–N contacts of 1.11–1.17 Å.

The lowest of them:
P1; a 7.533, b 10.174, c 37.856, α 94.9, β 92.9, γ 90.4
Cs 0.035 0.952 0.396
Cs 0.130 0.037 0.850
Cs 0.201 0.862 0.103
Cs 0.706 0.618 0.150
Cs 0.650 0.296 0.894
Cs 0.171 0.427 0.976
Cs 0.129 0.543 0.849
Cs 0.202 0.360 0.104
Cs 0.706 0.120 0.150
Cs 0.647 0.800 0.896
K 0.519 0.679 0.348
K 0.848 0.972 0.648
K 0.169 0.925 0.976
K 0.024 0.444 0.374
K 0.344 0.717 0.621
K 0.519 0.192 0.347
K 0.848 0.480 0.648
K 0.490 0.400 0.236
Rb 0.339 0.214 0.615
Rb 0.367 0.999 0.725
Rb 0.501 0.900 0.238
Rb 0.000 0.661 0.272
Rb 0.882 0.260 0.761
Rb 0.681 0.159 0.021
Rb 0.368 0.497 0.725
Rb 0.000 0.161 0.272
Rb 0.881 0.761 0.760
Rb 0.682 0.678 0.023
Tl 0.416 0.272 0.799
Tl 0.024 0.887 0.199
Tl 0.618 0.027 0.814
Tl 0.214 0.634 0.184
Tl 0.422 0.772 0.799
Tl 0.022 0.387 0.200
Tl 0.617 0.526 0.814
Tl 0.215 0.134 0.185
N 0.122 0.103 0.487
N 0.516 0.482 0.484
N 0.690 0.113 0.490
N 0.153 0.145 0.514
N 0.423 0.404 0.490
N 0.582 0.114 0.508
N 0.925 0.415 0.506
N 0.319 0.759 0.506
N 0.769 0.773 0.505
N 0.007 0.499 0.500
N 0.301 0.818 0.484
N 0.860 0.818 0.488
Cs has 0 or 3 N at 3.67–4.11 Å; Rb has 0 or 2 N at 3.99–4.57 Å; N–N contacts of 1.10 Å.

The lowest states of the two searches for Cs6K5Rb6Tl7N8, in the potential:
group  atoms  Å³/atom  meV/atom
P1        64    44.81       0.0
P1        64    44.86       0.4
P1        64    45.00       1.4
P1        64    44.86       1.5
P1        64    44.95       1.5
P1        64    44.64       1.6
P1        64    43.06      17.6
P1        64    42.36      18.3
P1        64    42.29      18.5
P1        64    42.47      18.8
P1        64    42.34      18.9
P1        64    42.97      19.1

The lowest of them:
P1; a 10.008, b 11.941, c 26.100, α 77.3, β 88.7, γ 70.7
Cs 0.431 0.667 0.606
Cs 0.511 0.730 0.940
Cs 0.375 0.406 0.800
Cs 0.388 0.774 0.751
Cs 0.093 0.003 0.613
Cs 0.979 0.540 0.000
Cs 0.964 0.867 0.483
Cs 0.920 0.170 0.104
Cs 0.004 0.229 0.440
Cs 0.877 0.906 0.298
Cs 0.895 0.274 0.250
Cs 0.785 0.771 0.148
K 0.681 0.974 0.645
K 0.757 0.028 0.953
K 0.575 0.022 0.807
K 0.901 0.678 0.764
K 0.746 0.440 0.871
K 0.180 0.474 0.144
K 0.582 0.325 0.361
K 0.074 0.521 0.305
K 0.414 0.176 0.258
K 0.254 0.950 0.368
Rb 0.160 0.157 0.908
Rb 0.472 0.045 0.502
Rb 0.469 0.371 0.989
Rb 0.689 0.324 0.566
Rb 0.075 0.831 0.867
Rb 0.929 0.561 0.620
Rb 0.292 0.251 0.657
Rb 0.660 0.654 0.406
Rb 0.191 0.822 0.065
Rb 0.267 0.515 0.452
Rb 0.409 0.066 0.114
Rb 0.596 0.507 0.115
Tl 0.634 0.242 0.705
Tl 0.915 0.995 0.740
Tl 0.024 0.361 0.774
Tl 0.160 0.082 0.778
Tl 0.830 0.190 0.810
Tl 0.931 0.254 0.687
Tl 0.702 0.464 0.729
Tl 0.136 0.738 0.205
Tl 0.417 0.492 0.239
Tl 0.527 0.859 0.271
Tl 0.662 0.579 0.277
Tl 0.330 0.691 0.309
Tl 0.432 0.751 0.186
Tl 0.203 0.965 0.227
N 0.420 0.917 0.640
N 0.361 0.599 0.028
N 0.397 0.017 0.615
N 0.749 0.069 0.540
N 0.353 0.629 0.863
N 0.725 0.448 0.976
N 0.447 0.544 0.885
N 0.259 0.904 0.519
N 0.914 0.418 0.140
N 0.845 0.102 0.525
N 0.892 0.518 0.115
N 0.263 0.567 0.042
N 0.849 0.133 0.360
N 0.226 0.960 0.475
N 0.953 0.052 0.377
N 0.741 0.418 0.023
Cs has 1 to 5 N at 3.05–3.73 Å; K has 0 to 3 N at 2.78–2.96 Å; Rb has 0 to 5 N at 2.97–3.13 Å; N–N contacts of 1.17–1.18 Å.
